# A search under pressure: Ba2Ge3Br16

DFT here is VASP in r²SCAN+rVV10.

S251 at 5 GPa, as DFT relaxed it:
C2; a 31.194, b 5.126, c 7.115, α 90.0, β 90.4, γ 90.0
Ba 4c 0.279 0.839 0.289
Ge 4c 0.388 0.077 0.991
Ge 2b 0.000 0.066 0.500
Br 4c 0.316 0.341 0.510
Br 4c 0.227 0.331 0.171
Br 4c 0.386 0.822 0.256
Br 4c 0.385 0.818 0.736
Br 4c 0.329 0.338 0.007
Br 4c 0.447 0.329 0.997
Br 4c 0.439 0.323 0.498
Br 4c 0.000 0.330 0.757
Ba has 9 Br at 3.12–3.62 Å; Ge has 4 Br at 2.25–2.29 Å.

VASP's OSZICAR for S251 at 5 GPa, and the stress from its OUTCAR, to which the script adds a correction for the finite basis (the Pulay stress):
       N       E                     dE             d eps       ncg     rms          rms(c)
DAV:   1    -0.326792704649E+03   -0.32679E+03   -0.41913E+00  4704   0.122E+01    0.121E+00
DAV:   2    -0.326789040046E+03    0.36646E-02   -0.43292E-01  6016   0.577E+00    0.116E+00
DAV:   3    -0.326787403391E+03    0.16367E-02   -0.78429E-02  6168   0.127E+00    0.822E-01
DAV:   4    -0.326781793743E+03    0.56096E-02   -0.11108E-02  6064   0.737E-01    0.494E-01
DAV:   5    -0.326780764912E+03    0.10288E-02   -0.76976E-03  6112   0.436E-01    0.118E-01
DAV:   6    -0.326780864348E+03   -0.99436E-04   -0.25520E-03  6288   0.201E-01    0.571E-02
DAV:   7    -0.326780855113E+03    0.92350E-05   -0.16803E-04  5608   0.624E-02    0.449E-02
DAV:   8    -0.326780841536E+03    0.13578E-04   -0.45384E-05  4960   0.349E-02    0.165E-02
DAV:   9    -0.326780842371E+03   -0.83588E-06   -0.41509E-06  2688   0.193E-02
   1 F= -.32678084E+03 E0= -.32678084E+03  d E =-.481182E-25
  in kB      49.43879    49.69231    47.40098     0.00000     0.00000     0.02392
  external pressure =       48.84 kB  Pullay stress =        0.00 kB

S388 at 5 GPa, as DFT relaxed it:
P1; a 5.160, b 7.106, c 15.663, α 90.6, β 98.5, γ 91.2
Ba 0.158 0.115 0.822
Ba 0.680 0.697 0.939
Ge 0.274 0.421 0.605
Ge 0.180 0.908 0.380
Ge 0.566 0.395 0.157
Br 0.709 0.235 0.926
Br 0.618 0.896 0.746
Br 0.912 0.651 0.379
Br 0.363 0.905 0.257
Br 0.917 0.161 0.379
Br 0.583 0.399 0.723
Br 0.129 0.577 0.835
Br 0.253 0.413 0.039
Br 0.818 0.142 0.149
Br 0.014 0.155 0.608
Br 0.372 0.402 0.277
Br 0.222 0.916 0.013
Br 0.481 0.913 0.501
Br 0.480 0.415 0.487
Br 0.824 0.660 0.152
Br 0.021 0.673 0.613
Ba has 9 Br at 3.14–3.77 Å; Ge has 4 Br at 2.25–2.30 Å.

VASP's OSZICAR for S388 at 5 GPa, and the stress from its OUTCAR, to which the script adds a correction for the finite basis (the Pulay stress):
       N       E                     dE             d eps       ncg     rms          rms(c)
DAV:   1    -0.326694977828E+03   -0.32669E+03   -0.41791E+00  4624   0.121E+01    0.120E+00
DAV:   2    -0.326693559749E+03    0.14181E-02   -0.42297E-01  6072   0.577E+00    0.116E+00
DAV:   3    -0.326692310397E+03    0.12494E-02   -0.75462E-02  6152   0.125E+00    0.823E-01
DAV:   4    -0.326687009976E+03    0.53004E-02   -0.10983E-02  6040   0.734E-01    0.486E-01
DAV:   5    -0.326686258943E+03    0.75103E-03   -0.73350E-03  5952   0.409E-01    0.118E-01
DAV:   6    -0.326686357946E+03   -0.99003E-04   -0.21408E-03  6296   0.197E-01    0.505E-02
DAV:   7    -0.326686348137E+03    0.98091E-05   -0.14608E-04  5536   0.568E-02    0.373E-02
DAV:   8    -0.326686337235E+03    0.10902E-04   -0.34141E-05  4504   0.320E-02    0.122E-02
DAV:   9    -0.326686337021E+03    0.21439E-06   -0.37180E-06  2688   0.209E-02
   1 F= -.32668634E+03 E0= -.32668634E+03  d E =-.467495E-19
  in kB      50.08340    47.44063    49.60559     0.11761     0.03406    -0.13632
  external pressure =       49.04 kB  Pullay stress =        0.00 kB

S61 at 5 GPa, as DFT relaxed it:
P1; a 7.064, b 7.135, c 22.555, α 94.5, β 92.6, γ 90.0
Ba 0.736 0.993 0.586
Ba 0.205 0.951 0.413
Ba 0.242 0.495 0.586
Ba 0.711 0.449 0.413
Ge 0.558 0.041 0.772
Ge 0.385 0.904 0.227
Ge 0.097 0.097 0.000
Ge 0.058 0.541 0.771
Ge 0.884 0.403 0.226
Ge 0.596 0.597 0.000
Br 0.242 0.000 0.611
Br 0.711 0.945 0.388
Br 0.473 0.724 0.498
Br 0.473 0.219 0.499
Br 0.081 0.273 0.709
Br 0.081 0.778 0.709
Br 0.313 0.056 0.833
Br 0.828 0.056 0.831
Br 0.861 0.671 0.289
Br 0.863 0.167 0.289
Br 0.633 0.888 0.167
Br 0.112 0.889 0.169
Br 0.589 0.328 0.940
Br 0.588 0.837 0.940
Br 0.846 0.112 0.059
Br 0.364 0.112 0.059
Br 0.736 0.501 0.611
Br 0.204 0.444 0.388
Br 0.973 0.225 0.501
Br 0.973 0.720 0.500
Br 0.581 0.773 0.710
Br 0.581 0.278 0.710
Br 0.814 0.556 0.833
Br 0.328 0.555 0.831
Br 0.362 0.172 0.290
Br 0.363 0.668 0.290
Br 0.133 0.390 0.167
Br 0.610 0.388 0.169
Br 0.089 0.828 0.940
Br 0.088 0.337 0.940
Br 0.345 0.612 0.059
Br 0.864 0.612 0.060
Ba has 10 Br at 3.18–3.64 Å; Ge has 4 Br at 2.26–2.29 Å.

VASP's OSZICAR for S61 at 5 GPa, and the stress from its OUTCAR, to which the script adds a correction for the finite basis (the Pulay stress):
       N       E                     dE             d eps       ncg     rms          rms(c)
DAV:   1    -0.653033687146E+03   -0.65303E+03   -0.82914E+00  4352   0.136E+01    0.186E+00
DAV:   2    -0.653032685808E+03    0.10013E-02   -0.11206E+00  5056   0.676E+00    0.168E+00
DAV:   3    -0.653033758876E+03   -0.10731E-02   -0.17630E-01  5288   0.154E+00    0.119E+00
DAV:   4    -0.653022471575E+03    0.11287E-01   -0.20611E-02  5136   0.728E-01    0.762E-01
DAV:   5    -0.653017563591E+03    0.49080E-02   -0.18352E-02  5128   0.550E-01    0.148E-01
DAV:   6    -0.653018428119E+03   -0.86453E-03   -0.12971E-02  4632   0.277E-01    0.109E-01
DAV:   7    -0.653018220037E+03    0.20808E-03   -0.75787E-04  5192   0.106E-01    0.773E-02
DAV:   8    -0.653018088411E+03    0.13163E-03   -0.19617E-04  4504   0.482E-02    0.373E-02
DAV:   9    -0.653018054718E+03    0.33693E-04   -0.10333E-04  3984   0.310E-02    0.102E-02
DAV:  10    -0.653018058088E+03   -0.33694E-05   -0.25835E-05  2720   0.197E-02
   1 F= -.65301806E+03 E0= -.65301806E+03  d E =-.744690E-21
  in kB      47.29697    47.83816    50.74230     0.01434     0.01653    -0.25644
  external pressure =       48.63 kB  Pullay stress =        0.00 kB

S1 at 5 GPa, as DFT relaxed it:
P1; a 7.697, b 7.708, c 20.410, α 84.9, β 82.4, γ 89.9
Ba 0.987 0.656 0.555
Ba 0.096 0.184 0.432
Ba 0.487 0.259 0.554
Ba 0.595 0.788 0.433
Ge 0.993 0.664 0.767
Ge 0.090 0.307 0.220
Ge 0.916 0.104 0.997
Ge 0.494 0.152 0.767
Ge 0.590 0.797 0.220
Ge 0.416 0.602 0.997
Br 0.063 0.279 0.591
Br 0.800 0.445 0.453
Br 0.300 0.518 0.452
Br 0.563 0.618 0.591
Br 0.747 0.179 0.695
Br 0.267 0.161 0.706
Br 0.971 0.399 0.827
Br 0.981 0.893 0.830
Br 0.338 0.783 0.292
Br 0.816 0.783 0.281
Br 0.101 0.572 0.160
Br 0.117 0.063 0.164
Br 0.683 0.618 0.935
Br 0.193 0.614 0.935
Br 0.901 0.838 0.055
Br 0.891 0.341 0.057
Br 0.021 0.824 0.397
Br 0.521 0.164 0.395
Br 0.783 0.999 0.535
Br 0.283 0.926 0.534
Br 0.245 0.669 0.695
Br 0.765 0.684 0.706
Br 0.479 0.893 0.830
Br 0.472 0.388 0.827
Br 0.837 0.277 0.291
Br 0.315 0.299 0.282
Br 0.604 0.066 0.163
Br 0.612 0.558 0.161
Br 0.183 0.124 0.935
Br 0.693 0.117 0.935
Br 0.399 0.337 0.056
Br 0.392 0.842 0.055
Ba has 8 Br at 3.01–3.38 Å; Ge has 4 Br at 2.27–2.28 Å.

VASP's OSZICAR for S1 at 5 GPa, and the stress from its OUTCAR, to which the script adds a correction for the finite basis (the Pulay stress):
       N       E                     dE             d eps       ncg     rms          rms(c)
DAV:   1    -0.653815905452E+03   -0.65382E+03   -0.82211E+00  3072   0.133E+01    0.187E+00
DAV:   2    -0.653813269866E+03    0.26356E-02   -0.11691E+00  3592   0.545E+00    0.173E+00
DAV:   3    -0.653804904115E+03    0.83658E-02   -0.13730E-01  3792   0.142E+00    0.124E+00
DAV:   4    -0.653788153079E+03    0.16751E-01   -0.25036E-02  3728   0.837E-01    0.795E-01
DAV:   5    -0.653782544146E+03    0.56089E-02   -0.26699E-02  3480   0.580E-01    0.215E-01
DAV:   6    -0.653783464065E+03   -0.91992E-03   -0.13835E-02  3344   0.331E-01    0.120E-01
DAV:   7    -0.653783277512E+03    0.18655E-03   -0.86937E-04  3696   0.121E-01    0.791E-02
DAV:   8    -0.653783192499E+03    0.85013E-04   -0.20557E-04  3344   0.477E-02    0.430E-02
DAV:   9    -0.653783176268E+03    0.16231E-04   -0.29026E-05  2008   0.277E-02    0.205E-02
DAV:  10    -0.653783175288E+03    0.97932E-06   -0.38011E-05  1944   0.229E-02
   1 F= -.65378318E+03 E0= -.65378318E+03  d E =-.199560E-23
  in kB      49.45139    49.50936    50.08889    -0.01824    -0.01813    -0.03897
  external pressure =       49.68 kB  Pullay stress =        0.00 kB

GeBr4 at 5 GPa, as DFT relaxed it:
Pa-3; a 10.152, b 10.152, c 10.152, α 90.0, β 90.0, γ 90.0
Ge 8c 0.374 0.126 0.874
Br 24d 0.004 0.244 0.999
Br 8c 0.745 0.245 0.255
Ge has 4 Br at 2.26–2.27 Å.

VASP's OSZICAR for GeBr4 at 5 GPa, and the stress from its OUTCAR, to which the script adds a correction for the finite basis (the Pulay stress):
       N       E                     dE             d eps       ncg     rms          rms(c)
DAV:   1    -0.549384331718E+03   -0.54938E+03   -0.66960E+00  2080   0.110E+01    0.175E+00
DAV:   2    -0.549353263287E+03    0.31068E-01   -0.43372E-01  2680   0.311E+00    0.104E+00
DAV:   3    -0.549349043669E+03    0.42196E-02   -0.80596E-02  2136   0.119E+00    0.403E-01
DAV:   4    -0.549350462643E+03   -0.14190E-02   -0.10077E-02  2320   0.282E-01    0.248E-01
DAV:   5    -0.549350531167E+03   -0.68524E-04   -0.16071E-03  2744   0.137E-01    0.623E-02
DAV:   6    -0.549350495572E+03    0.35595E-04   -0.27041E-04  2088   0.730E-02    0.333E-02
DAV:   7    -0.549350454190E+03    0.41383E-04   -0.46808E-05  1568   0.230E-02    0.196E-02
DAV:   8    -0.549350474593E+03   -0.20403E-04   -0.81777E-06  1056   0.153E-02    0.733E-03
DAV:   9    -0.549350468560E+03    0.60332E-05   -0.32228E-06  1048   0.894E-03
   1 F= -.54935047E+03 E0= -.54935047E+03  d E =-.365470E-18
  in kB      49.29022    49.29022    49.29022     0.00000     0.00000    -0.00000
  external pressure =       49.29 kB  Pullay stress =        0.00 kB

BaBr2 at 5 GPa, as DFT relaxed it:
P-62m; a 8.213, b 8.213, c 4.594, α 90.0, β 90.0, γ 120.0
Ba 1b 0.000 0.000 0.500
Ba 2c 0.667 0.333 0.000
Br 3f 0.257 0.000 0.000
Br 3g 0.409 0.409 0.500
Ba has 9 Br at 3.10–3.38 Å.

VASP's OSZICAR for BaBr2 at 5 GPa, and the stress from its OUTCAR, to which the script adds a correction for the finite basis (the Pulay stress):
       N       E                     dE             d eps       ncg     rms          rms(c)
DAV:   1    -0.183020303480E+03   -0.18302E+03   -0.23868E+00  1152   0.858E+00    0.111E+00
DAV:   2    -0.183018183799E+03    0.21197E-02   -0.17642E-01  1584   0.275E+00    0.793E-01
DAV:   3    -0.183006675596E+03    0.11508E-01   -0.10508E-01  1384   0.129E+00    0.270E-01
DAV:   4    -0.183005004552E+03    0.16710E-02   -0.20236E-02  1472   0.691E-01    0.150E-01
DAV:   5    -0.183005354110E+03   -0.34956E-03   -0.58808E-04  1552   0.156E-01    0.915E-02
DAV:   6    -0.183005169841E+03    0.18427E-03   -0.91640E-04  1360   0.119E-01    0.166E-02
DAV:   7    -0.183005187993E+03   -0.18152E-04   -0.12716E-04  1400   0.582E-02    0.168E-02
DAV:   8    -0.183005184607E+03    0.33859E-05   -0.64296E-06  1120   0.149E-02    0.477E-03
DAV:   9    -0.183005183835E+03    0.77130E-06   -0.16902E-06   792   0.132E-02
   1 F= -.18300518E+03 E0= -.18300518E+03  d E =-.134599E-20
  in kB      49.78301    49.78301    49.57677    -0.00000    -0.00000     0.00000
  external pressure =       49.71 kB  Pullay stress =        0.00 kB
